# Thermodynamic integration for F3-1: Zn5SbSe4SCl3

Its self-consistent runs, the preliminary ones and those for corrections included. Energies and band edges depend on the cutoff and k-points, and different programs and functionals share no zero
| Program | Functional | Cutoff (eV) | Cell | Å³/atom | k-points | Energy (eV) | Pressure (GPa) | Largest force (eV/Å) |
| --- | --- | --- | --- | --- | --- | --- | --- | --- |
| VASP | r2scan+rvv10 | 600 | Zn5Sb1Se4S1Cl3 | 24.535 | 12 | −162.12769 | 0.018 | 0.0129 |
| VASP | r2scan+rvv10 | 600 | Zn10Sb2Se8S2Cl6 | 24.152 | 5 | −323.40842 | 1.050 | 1.1058 |
| VASP | r2scan+rvv10 | 600 | Zn10Sb2Se8S2Cl6 | 27.354 | 4 | −320.13448 | −0.884 | 2.0729 |
| VASP | r2scan+rvv10 | 600 | Zn10Sb2Se8S2Cl6 | 23.952 | 5 | −313.05102 | −0.022 | 3.1632 |
| VASP | r2scan+rvv10 | 600 | Zn10Sb2Se8S2Cl6 | 28.048 | 4 | −319.55147 | −1.010 | 2.0890 |
| VASP | r2scan+rvv10 | 600 | Zn10Sb2Se8S2Cl6 | 27.043 | 5 | −317.95162 | −0.632 | 2.3854 |
| VASP | r2scan+rvv10 | 600 | Zn10Sb2Se8S2Cl6 | 26.258 | 4 | −318.26562 | −0.140 | 1.9157 |
| VASP | r2scan+rvv10 | 600 | Zn10Sb2Se8S2Cl6 | 24.875 | 5 | −322.11398 | −0.748 | 1.5733 |
| VASP | r2scan+rvv10 | 600 | Zn10Sb2Se8S2Cl6 | 24.202 | 4 | −323.08648 | 1.469 | 1.3855 |
| VASP | r2scan+rvv10 | 600 | Zn10Sb2Se8S2Cl6 | 25.555 | 5 | −314.20328 | −1.130 | 3.8411 |
| VASP | r2scan+rvv10 | 600 | Zn10Sb2Se8S2Cl6 | 25.556 | 4 | −322.41599 | −0.396 | 1.6411 |
| VASP | r2scan+rvv10 | 600 | Zn10Sb2Se8S2Cl6 | 27.594 | 5 | −320.10992 | −0.914 | 2.2471 |
| VASP | r2scan+rvv10 | 600 | Zn10Sb2Se8S2Cl6 | 24.030 | 4 | −322.77264 | 1.263 | 1.6152 |
| VASP | r2scan+rvv10 | 600 | Zn10Sb2Se8S2Cl6 | 24.068 | 5 | −323.62160 | −0.237 | 0.9535 |
| VASP | r2scan+rvv10 | 600 | Zn10Sb2Se8S2Cl6 | 26.101 | 4 | −322.59598 | −0.309 | 1.3707 |
| VASP | r2scan+rvv10 | 600 | Zn10Sb2Se8S2Cl6 | 24.755 | 5 | −319.54199 | 0.091 | 1.9168 |
| VASP | r2scan+rvv10 | 600 | Zn10Sb2Se8S2Cl6 | 28.703 | 4 | −317.24299 | −1.373 | 1.8359 |
| VASP | r2scan+rvv10 | 600 | Zn10Sb2Se8S2Cl6 | 27.044 | 5 | −317.87012 | −1.241 | 2.0682 |
